# A search under pressure: Sr5Ge2Cl2

DFT here is VASP in r²SCAN+rVV10.

P1 at 20 GPa, as DFT relaxed it:
Cmme; a 5.362, b 16.529, c 8.589, α 90.0, β 90.0, γ 90.0
Sr 8m 0.000 0.656 0.593
Sr 4g 0.500 0.750 0.076
Sr 8m 0.500 0.571 0.787
Ge 4b 0.750 0.000 0.500
Ge 4g 0.500 0.750 0.722
Cl 8m 0.500 0.915 0.108
Sr has 5 to 7 Ge/Cl at 2.74–3.29 Å; Ge–Ge contacts of 2.68 Å.

VASP's OSZICAR for P1 at 20 GPa, and the stress from its OUTCAR, to which the script adds a correction for the finite basis (the Pulay stress):
       N       E                     dE             d eps       ncg     rms          rms(c)
DAV:   1    -0.288800526759E+03   -0.28880E+03   -0.71951E+00 12636   0.172E+01    0.474E+01
DAV:   2    -0.288636156724E+03    0.16437E+00   -0.84851E-01 15140   0.607E+00    0.313E+01
DAV:   3    -0.288639949058E+03   -0.37923E-02   -0.53917E-01 14292   0.453E+00    0.932E+00
DAV:   4    -0.288620162176E+03    0.19787E-01   -0.14328E-01 15852   0.267E+00    0.269E+00
DAV:   5    -0.288620770209E+03   -0.60803E-03   -0.11758E-02 16660   0.487E-01    0.671E-01
DAV:   6    -0.288620546182E+03    0.22403E-03   -0.13656E-03 15364   0.173E-01    0.249E-01
DAV:   7    -0.288620516365E+03    0.29817E-04   -0.59773E-04 15468   0.125E-01    0.192E-01
DAV:   8    -0.288620518785E+03   -0.24200E-05   -0.12092E-04 13620   0.531E-02    0.755E-02
DAV:   9    -0.288620514131E+03    0.46546E-05   -0.13726E-05  9620   0.166E-02
   1 F= -.28862051E+03 E0= -.28860132E+03  d E =-.383813E-01
  in kB     196.69227   200.47115   200.09737     0.00000     0.00000     0.00000
  external pressure =      199.09 kB  Pullay stress =        0.00 kB

S76 at 20 GPa, as DFT relaxed it:
C2/m; a 15.867, b 5.602, c 8.649, α 90.0, β 90.3, γ 90.0
Sr 4i 0.567 0.000 0.217
Sr 4i 0.843 0.000 0.606
Sr 4i 0.838 0.500 0.393
Sr 4i 0.566 0.500 0.775
Sr 4e 0.750 0.750 0.000
Ge 4i 0.750 0.000 0.301
Ge 4h 0.000 0.271 0.500
Cl 4i 0.598 0.000 0.902
Cl 4i 0.596 0.500 0.093
Sr has 6 or 7 Ge/Cl at 2.75–3.27 Å; Ge–Ge contacts of 2.57 Å.

VASP's OSZICAR for S76 at 20 GPa, and the stress from its OUTCAR, to which the script adds a correction for the finite basis (the Pulay stress):
       N       E                     dE             d eps       ncg     rms          rms(c)
DAV:   1    -0.289183235466E+03   -0.28918E+03   -0.74409E+00 13472   0.172E+01    0.439E+01
DAV:   2    -0.288998286953E+03    0.18495E+00   -0.89443E-01 15512   0.635E+00    0.294E+01
DAV:   3    -0.289003053864E+03   -0.47669E-02   -0.68277E-01 14376   0.456E+00    0.881E+00
DAV:   4    -0.288975692172E+03    0.27362E-01   -0.21299E-01 16408   0.291E+00    0.405E+00
DAV:   5    -0.288977255868E+03   -0.15637E-02   -0.15929E-02 17824   0.631E-01    0.796E-01
DAV:   6    -0.288977038707E+03    0.21716E-03   -0.12476E-03 17568   0.167E-01    0.452E-01
DAV:   7    -0.288976941133E+03    0.97574E-04   -0.90971E-04 14928   0.131E-01    0.192E-01
DAV:   8    -0.288976953605E+03   -0.12472E-04   -0.13872E-04 13888   0.484E-02    0.873E-02
DAV:   9    -0.288976951588E+03    0.20174E-05   -0.14244E-05 10352   0.161E-02
   1 F= -.28897695E+03 E0= -.28896659E+03  d E =-.207194E-01
  in kB     199.51281   199.68604   199.54410     0.00000    -0.00000     0.02110
  external pressure =      199.58 kB  Pullay stress =        0.00 kB

S181 at 20 GPa, as DFT relaxed it:
Cmme; a 5.586, b 15.884, c 8.658, α 90.0, β 90.0, γ 90.0
Sr 8m 0.000 0.567 0.221
Sr 8m 0.000 0.841 0.607
Sr 4e 0.250 0.750 0.000
Ge 4g 0.000 0.750 0.302
Ge 4b 0.250 0.500 0.500
Cl 8m 0.000 0.597 0.905
Sr has 6 or 7 Ge/Cl at 2.76–3.24 Å.

VASP's OSZICAR for S181 at 20 GPa, and the stress from its OUTCAR, to which the script adds a correction for the finite basis (the Pulay stress):
       N       E                     dE             d eps       ncg     rms          rms(c)
DAV:   1    -0.289339307251E+03   -0.28934E+03   -0.84069E+00 11068   0.169E+01    0.427E+01
DAV:   2    -0.288901137176E+03    0.43817E+00   -0.16118E+00 12556   0.652E+00    0.297E+01
DAV:   3    -0.288911384345E+03   -0.10247E-01   -0.79948E-01 12068   0.508E+00    0.620E+00
DAV:   4    -0.288888903334E+03    0.22481E-01   -0.17200E-01 13140   0.257E+00    0.238E+00
DAV:   5    -0.288888770017E+03    0.13332E-03   -0.20829E-02 14308   0.543E-01    0.690E-01
DAV:   6    -0.288888667493E+03    0.10252E-03   -0.19891E-03 12876   0.198E-01    0.397E-01
DAV:   7    -0.288888553129E+03    0.11436E-03   -0.12075E-03 12796   0.162E-01    0.364E-01
DAV:   8    -0.288888559472E+03   -0.63432E-05   -0.25478E-04 12740   0.724E-02    0.119E-01
DAV:   9    -0.288888558180E+03    0.12928E-05   -0.27391E-05  9484   0.215E-02
   1 F= -.28888856E+03 E0= -.28887172E+03  d E =-.336678E-01
  in kB     194.97501   199.22887   200.16922     0.00000     0.00000     0.00000
  external pressure =      198.12 kB  Pullay stress =        0.00 kB

Sr2Ge at 20 GPa, as DFT relaxed it:
Pnma; a 6.404, b 4.948, c 8.616, α 90.0, β 90.0, γ 90.0
Sr 4c 0.266 0.250 0.083
Sr 4c 0.002 0.750 0.235
Ge 4c 0.748 0.750 0.585
Sr has 5 or 6 Ge at 2.86–3.42 Å.

VASP's OSZICAR for Sr2Ge at 20 GPa, and the stress from its OUTCAR, to which the script adds a correction for the finite basis (the Pulay stress):
       N       E                     dE             d eps       ncg     rms          rms(c)
DAV:   1    -0.212375861778E+03   -0.21238E+03   -0.55034E+00  7888   0.191E+01    0.556E+01
DAV:   2    -0.212284598335E+03    0.91263E-01   -0.58571E-01  8880   0.781E+00    0.346E+01
DAV:   3    -0.212286940685E+03   -0.23424E-02   -0.24563E-01  9296   0.368E+00    0.748E+00
DAV:   4    -0.212277464567E+03    0.94761E-02   -0.73736E-02  8688   0.266E+00    0.413E+00
DAV:   5    -0.212278714137E+03   -0.12496E-02   -0.71878E-03  9320   0.786E-01    0.256E+00
DAV:   6    -0.212278072020E+03    0.64212E-03   -0.26611E-03  9640   0.321E-01    0.168E-01
DAV:   7    -0.212278074236E+03   -0.22162E-05   -0.45566E-04  8296   0.160E-01    0.234E-01
DAV:   8    -0.212278078812E+03   -0.45761E-05   -0.27748E-05  7216   0.369E-02    0.806E-02
DAV:   9    -0.212278081089E+03   -0.22773E-05   -0.21376E-05  6496   0.373E-02
   1 F= -.21227808E+03 E0= -.21227677E+03  d E =-.261562E-02
  in kB     197.08027   197.51869   197.40530    -0.00000     0.00000     0.00000
  external pressure =      197.33 kB  Pullay stress =        0.00 kB

SrCl2 at 20 GPa, as DFT relaxed it:
P-62m; a 7.168, b 7.168, c 3.937, α 90.0, β 90.0, γ 120.0
Sr 2c 0.667 0.333 0.000
Sr 1b 0.000 0.000 0.500
Cl 3f 0.742 0.000 0.000
Cl 3g 0.408 0.000 0.500
Sr has 9 Cl at 2.70–2.93 Å.

VASP's OSZICAR for SrCl2 at 20 GPa, and the stress from its OUTCAR, to which the script adds a correction for the finite basis (the Pulay stress):
       N       E                     dE             d eps       ncg     rms          rms(c)
DAV:   1    -0.116824665664E+03   -0.11682E+03   -0.23489E+00  1712   0.941E+00    0.228E+01
DAV:   2    -0.116806415723E+03    0.18250E-01   -0.85256E-02  2000   0.180E+00    0.130E+01
DAV:   3    -0.116799836072E+03    0.65797E-02   -0.10622E-01  1952   0.173E+00    0.142E+00
DAV:   4    -0.116798079621E+03    0.17565E-02   -0.14603E-02  1924   0.637E-01    0.110E+00
DAV:   5    -0.116798056715E+03    0.22906E-04   -0.91202E-04  2120   0.137E-01    0.588E-01
DAV:   6    -0.116797946107E+03    0.11061E-03   -0.40017E-04  1960   0.114E-01    0.112E-01
DAV:   7    -0.116797949613E+03   -0.35066E-05   -0.44532E-05  2112   0.297E-02    0.277E-02
DAV:   8    -0.116797950367E+03   -0.75343E-06   -0.25346E-06  1172   0.746E-03
   1 F= -.11679795E+03 E0= -.11679795E+03  d E =-.243212E-25
  in kB     198.82791   198.82791   198.72269    -0.00000    -0.00000     0.00000
  external pressure =      198.79 kB  Pullay stress =        0.00 kB
